# Optical properties: Fr3Pd5, polymorph S10

Fr3Pd5 is treated as an alloy, with no charges.

Optical properties of Fr3Pd5 in polymorph S10
Structure: S10 (P1), 16 atoms
Method: independent electrons in r²SCAN+rVV10, with an assumed damping of 0.1 eV
Left out: excitons, local fields (not in the ±; a field response has them), transitions that need a phonon, spin–orbit coupling in the spectrum, bands over 20 eV up, off-diagonal parts between bands

Corrected below: the missing higher bands also put the plasma edges too high

VASP, squared plasma energy along x, y, z (eV²; no gap; filling smeared by 0.2 eV; no spin)
6×3×3: 28.516, 1.268, 15.483
6×4×3: 28.899, 1.538, 15.094
7×4×3: 13.043, 1.879, 15.334
mean: 23.486, 1.562, 15.304
used in its place: principal plasma energies from a separate interpolation of the bands in BoltzTraP2 (their errors aren't in the ± below), along their own axes: 1.282 eV along (0.09, 0.99, -0.07), 3.410 eV along (-0.38, 0.10, 0.92) and 3.675 eV along (0.92, -0.06, 0.38)

Highest prominent peak of the loss function below 20 eV
6.5 eV: 0.66
at the end of that range it is higher, 1.11, so that peak isn't the main loss
the last 2 eV aren't reliable (no local fields, and the bands are running out)

Colour of reflected daylight (CIELAB)
L* 69, a* 0, b* 5

Values (of the mean spectrum of three close k-meshes; ± is their scatter, and at least the last digit; the count along a₃ wasn't varied)
Plasma energy of the free electrons, as a root mean square (eV): 2.99
Least principal plasma energy (eV): 1.28
Greatest principal plasma energy (eV): 3.67
Plasma edge along x, where ε₁ first rises through zero (eV): 5.25 ± 0.02
Plasma edge along y, where ε₁ first rises through zero (eV): 0.46 ± 0.09
Plasma edge along z, where ε₁ first rises through zero (eV): 5.27 ± 0.04
Reflectance at 193 nm (%): 13.2 ± 0.3
Reflectance at 450 nm (%): 35.0 ± 0.7
Reflectance at 589 nm (%): 40.9 ± 0.1
Reflectance at 1550 nm (%): 66.7 ± 1.4



Wall time and hardware
Rough PBE steps, only to start the orbitals (for the spectrum), in VASP at 600 eV, 16 atoms of S10 (P1), 43 k-points, 132 bands: 512 s on 16 CPU cores (AMD EPYC)
r²SCAN+rVV10, self-consistent (for the spectrum), in VASP at 600 eV, 16 atoms of S10 (P1), 43 k-points, 132 bands: 833 s on 16 CPU cores (AMD EPYC)
r²SCAN+rVV10, dielectric function at the held density (for the spectrum), in VASP at 600 eV, 16 atoms of S10 (P1), 28 k-points, 288 bands: 1031 s on 16 CPU cores (AMD EPYC)
r²SCAN+rVV10, dielectric function at the held density (for the spectrum), in VASP at 600 eV, 16 atoms of S10 (P1), 38 k-points, 288 bands: 1609 s on 16 CPU cores (AMD EPYC)
r²SCAN+rVV10, dielectric function at the held density (for the spectrum), in VASP at 600 eV, 16 atoms of S10 (P1), 43 k-points, 288 bands: 1805 s on 16 CPU cores (AMD EPYC)

Further known sources of error: the limited number of empty bands.
